# More states and competing phases in DFT: Na3Li3In3Ga3Cu4C4

DFT here is VASP in r²SCAN+rVV10.

NaLiC2, as DFT relaxed it:
C2/c; a 14.853, b 4.051, c 7.894, α 90.0, β 106.0, γ 90.0
Na 8f 0.574 0.222 0.940
Li 8f 0.802 0.815 0.195
C 8f 0.539 0.280 0.235
C 8f 0.750 0.839 0.435
Na has 7 C at 2.54–2.76 Å; Li has 5 C at 2.22–2.43 Å; C–C contacts of 1.25 Å.

The relaxation of NaLiC2 on the coarser k-mesh, printed by the script:
step   energy/eV  volume/Å³  force/(eV/Å)  pressure/GPa  cycles
   1  -107.90671    230.595        0.3704        -0.741      10
   2  -107.90666    226.012        0.3935        -0.012      10
   3  -107.91304    228.416        0.0175        -0.107      12
   4  -107.91252    228.115         0.041        -0.044      11
   5  -107.91334    228.194        0.0277         -0.03      12
   6  -107.91351    228.292        0.0076        -0.078      14

VASP's OSZICAR for NaLiC2, on the final 6×3×3 k-mesh:
       N       E                     dE             d eps       ncg     rms          rms(c)
DAV:   1    -0.107918938000E+03   -0.10792E+03   -0.25118E+00  3280   0.117E+01    0.206E+00
DAV:   2    -0.107915192807E+03    0.37452E-02   -0.11408E-01  3744   0.267E+00    0.107E+00
DAV:   3    -0.107914597177E+03    0.59563E-03   -0.12931E-02  3984   0.107E+00    0.232E-01
DAV:   4    -0.107914564175E+03    0.33002E-04   -0.19077E-03  3688   0.253E-01    0.495E-02
DAV:   5    -0.107914234863E+03    0.32931E-03   -0.42416E-04  3920   0.133E-01    0.220E-02
DAV:   6    -0.107914042262E+03    0.19260E-03   -0.84853E-05  3792   0.673E-02    0.892E-03
DAV:   7    -0.107913964811E+03    0.77451E-04   -0.15206E-05  3504   0.273E-02    0.752E-03
DAV:   8    -0.107913957267E+03    0.75437E-05   -0.11613E-05  3184   0.162E-02    0.286E-03
DAV:   9    -0.107913948891E+03    0.83763E-05   -0.14153E-06  1776   0.895E-03    0.122E-03
DAV:  10    -0.107913954535E+03   -0.56438E-05   -0.51521E-07  1752   0.526E-03    0.599E-04
DAV:  11    -0.107913956419E+03   -0.18844E-05   -0.13603E-07  1752   0.338E-03
   1 F= -.10791396E+03 E0= -.10791396E+03  d E =-.232353E-37

NaIn3, as DFT relaxed it:
Pnma; a 7.390, b 5.000, c 11.334, α 90.0, β 90.0, γ 90.0
Na 4c 0.764 0.250 0.674
In 4c 0.459 0.750 0.587
In 4c 0.684 0.250 0.960
In 4c 0.437 0.250 0.164
Na has 13 neighbours at 3.29–4.08 Å (uncounted ones from 3.96); In has 9 or 10 neighbours at 2.92–3.51 Å.

The relaxation of NaIn3 on the coarser k-mesh, printed by the script:
step   energy/eV  volume/Å³  force/(eV/Å)  pressure/GPa  cycles
   1   -282.8178    420.933        0.1509        -0.193      10
   2  -282.80912    412.568        0.1586         0.577      11
   3  -282.94573    420.704        0.0833        -0.289      16
   4   -282.9696    415.727        0.0531         0.362      21
   5   -282.9819    419.353        0.0179         0.009      18
   6  -282.98697    418.995        0.0161        -0.009      21
   7  -282.98511    418.551        0.0121          0.03      16
   8  -282.98641    418.766        0.0105         0.083      18
   9   -282.9868    419.553        0.0061        -0.158      36
  10  -282.98704     418.78        0.0077         0.053      20

VASP's OSZICAR for NaIn3, on the final 7×5×3 k-mesh:
       N       E                     dE             d eps       ncg     rms          rms(c)
DAV:   1    -0.282888856915E+03   -0.28289E+03   -0.42453E+00 10136   0.105E+01    0.265E+00
DAV:   2    -0.282888468063E+03    0.38885E-03   -0.27215E-01 10992   0.992E+00    0.217E+00
DAV:   3    -0.282884714140E+03    0.37539E-02   -0.86068E-02 10416   0.586E+00    0.357E-01
DAV:   4    -0.282884505335E+03    0.20881E-03   -0.18295E-02  9912   0.550E+00    0.277E-01
DAV:   5    -0.282884566392E+03   -0.61058E-04   -0.33631E-03 10808   0.110E+00    0.199E-01
DAV:   6    -0.282884242142E+03    0.32425E-03   -0.63794E-04 10208   0.368E-01    0.109E-01
DAV:   7    -0.282884308598E+03   -0.66456E-04   -0.11785E-04  9696   0.274E-01    0.366E-02
DAV:   8    -0.282884288723E+03    0.19875E-04   -0.15017E-05  5224   0.119E-01    0.300E-02
DAV:   9    -0.282884327168E+03   -0.38445E-04   -0.80073E-06  4408   0.729E-02    0.635E-03
DAV:  10    -0.282884326684E+03    0.48371E-06   -0.31674E-06  4008   0.598E-02
   1 F= -.28288433E+03 E0= -.28287448E+03  d E =-.196883E-01

NaIn2, as DFT relaxed it:
Imma; a 4.928, b 7.442, c 8.630, α 90.0, β 90.0, γ 90.0
Na 4e 0.000 0.750 0.462
In 8h 0.000 0.960 0.836
Na has 14 neighbours at 3.36–3.78 Å; In has 10 neighbours at 2.87–3.58 Å.

The relaxation of NaIn2 on the coarser k-mesh, printed by the script:
step  energy/eV  volume/Å³  force/(eV/Å)  pressure/GPa  cycles
   1  -96.84881    159.753        0.0296        -0.018      11
   2  -96.84805    156.565        0.0303         0.445      12
   3  -96.85199     158.38        0.0185         0.023      12
   4  -96.85248    158.259        0.0022         0.097      17

VASP's OSZICAR for NaIn2, on the final 8×6×6 k-mesh:
       N       E                     dE             d eps       ncg     rms          rms(c)
DAV:   1    -0.968396708047E+02   -0.96840E+02   -0.20857E+00 13632   0.291E+01    0.144E+00
DAV:   2    -0.968553547519E+02   -0.15684E-01   -0.25532E-01 16120   0.120E+01    0.157E+00
DAV:   3    -0.968606069472E+02   -0.52522E-02   -0.28477E-02 16128   0.241E+00    0.137E+00
DAV:   4    -0.968643634419E+02   -0.37565E-02   -0.18292E-02 15600   0.306E+00    0.457E-01
DAV:   5    -0.968649423278E+02   -0.57889E-03   -0.21831E-03 14416   0.125E+00    0.180E-02
DAV:   6    -0.968648662062E+02    0.76122E-04   -0.25897E-04 16120   0.252E-01    0.252E-02
DAV:   7    -0.968648508834E+02    0.15323E-04   -0.34026E-05 14008   0.140E-01    0.713E-03
DAV:   8    -0.968648295015E+02    0.21382E-04   -0.24091E-06  8384   0.477E-02    0.113E-03
DAV:   9    -0.968648247527E+02    0.47488E-05   -0.77218E-07  6848   0.265E-02    0.827E-04
DAV:  10    -0.968648229752E+02    0.17775E-05   -0.62300E-07  6264   0.326E-02
   1 F= -.96864823E+02 E0= -.96860791E+02  d E =-.806434E-02

Li5In6, as DFT relaxed it:
P-1; a 8.253, b 8.256, c 8.258, α 120.0, β 99.4, γ 99.7
Li 2i 0.307 0.938 0.936
Li 2i 0.200 0.925 0.264
Li 2i 0.197 0.237 0.867
Li 2i 0.349 0.613 0.283
Li 2i 0.194 0.538 0.562
In 2i 0.429 0.995 0.650
In 2i 0.441 0.304 0.323
In 2i 0.567 0.364 0.038
In 2i 0.944 0.472 0.142
In 2i 0.930 0.813 0.820
In 2i 0.050 0.844 0.519
Li has 10 to 14 neighbours at 2.86–3.47 Å (uncounted ones from 3.46); In has 8 to 10 neighbours at 2.86–3.26 Å (uncounted ones from 3.34).

The relaxation of Li5In6 on the coarser k-mesh, printed by the script:
step   energy/eV  volume/Å³  force/(eV/Å)  pressure/GPa  cycles
   1  -315.15162    462.016        0.0649        -0.312      11
   2  -315.13966    452.837        0.0634         0.492      23
   3  -315.15716    459.669        0.0274        -0.089      14

VASP's OSZICAR for Li5In6, on the final 5×5×5 k-mesh:
       N       E                     dE             d eps       ncg     rms          rms(c)
DAV:   1    -0.315210697824E+03   -0.31521E+03   -0.50513E+00 26736   0.187E+01    0.521E+00
DAV:   2    -0.315273023501E+03   -0.62326E-01   -0.45831E-01 29968   0.106E+01    0.341E+00
DAV:   3    -0.315301750751E+03   -0.28727E-01   -0.70707E-02 29928   0.702E+00    0.111E+00
DAV:   4    -0.315311151815E+03   -0.94011E-02   -0.24350E-02 30168   0.199E+00    0.269E-01
DAV:   5    -0.315311562120E+03   -0.41030E-03   -0.19677E-03 30240   0.101E+00    0.235E-01
DAV:   6    -0.315312061328E+03   -0.49921E-03   -0.49724E-04 28272   0.134E+00    0.741E-02
DAV:   7    -0.315312144247E+03   -0.82919E-04   -0.53328E-04 28424   0.490E-01    0.434E-02
DAV:   8    -0.315312162569E+03   -0.18322E-04   -0.10246E-04 21752   0.258E-01    0.553E-02
DAV:   9    -0.315312181138E+03   -0.18569E-04   -0.88430E-06 11584   0.261E-01    0.482E-02
DAV:  10    -0.315312190061E+03   -0.89232E-05   -0.47318E-06 11496   0.142E-01    0.313E-02
DAV:  11    -0.315312398130E+03   -0.20807E-03   -0.73494E-05 15168   0.666E-01    0.158E-01
DAV:  12    -0.315312354361E+03    0.43768E-04   -0.56609E-05 19128   0.368E-01    0.108E-01
DAV:  13    -0.315312355355E+03   -0.99413E-06   -0.98882E-06 11912   0.941E-02
   1 F= -.31531236E+03 E0= -.31530649E+03  d E =-.117240E-01

LiGa6Cu6, as DFT relaxed it:
Immm; a 5.052, b 8.290, c 8.521, α 90.0, β 90.0, γ 90.0
Li 2a 0.000 0.000 0.000
Ga 4i 0.000 0.000 0.658
Ga 4g 0.500 0.845 0.500
Ga 4j 0.500 0.000 0.181
Cu 8k 0.750 0.750 0.750
Cu 4h 0.000 0.259 0.500
Li has 20 neighbours at 2.86–3.23 Å; Ga has 8 or 10 neighbours at 2.50–2.91 Å (uncounted ones from 2.96); Cu has 10 neighbours at 2.48–2.67 Å.

The relaxation of LiGa6Cu6 on the coarser k-mesh, printed by the script:
step   energy/eV  volume/Å³  force/(eV/Å)  pressure/GPa  cycles
   1   -135.4131    180.242        0.1767        -1.114      33
   2   -135.4406    178.444        0.0389         0.007      18
   3  -135.44115    178.435         0.006         0.028      18

VASP's OSZICAR for LiGa6Cu6, on the final 8×6×6 k-mesh:
       N       E                     dE             d eps       ncg     rms          rms(c)
DAV:   1    -0.135718785755E+03   -0.13572E+03   -0.54398E+00 21144   0.194E+01    0.970E+00
DAV:   2    -0.135599459800E+03    0.11933E+00   -0.42257E+00 18976   0.264E+01    0.659E+00
DAV:   3    -0.135359102683E+03    0.24036E+00   -0.11022E+00 19080   0.161E+01    0.368E+00
DAV:   4    -0.135379156097E+03   -0.20053E-01   -0.28168E-01 22736   0.857E+00    0.402E+00
DAV:   5    -0.135384627927E+03   -0.54718E-02   -0.18567E-01 28960   0.302E+00    0.431E+00
DAV:   6    -0.135376451103E+03    0.81768E-02   -0.49236E-02 23440   0.109E+00    0.885E+00
DAV:   7    -0.135385579688E+03   -0.91286E-02   -0.62031E-02 25536   0.252E+00    0.407E+00
DAV:   8    -0.135386563182E+03   -0.98349E-03   -0.11875E-02 22076   0.506E-01    0.387E+00
DAV:   9    -0.135386782562E+03   -0.21938E-03   -0.19697E-03 28436   0.184E-01    0.435E+00
DAV:  10    -0.135386765826E+03    0.16736E-04   -0.27230E-04 20140   0.103E-01    0.439E+00
DAV:  11    -0.135386011131E+03    0.75469E-03   -0.72987E-04 22428   0.490E-01    0.344E+00
DAV:  12    -0.135385425916E+03    0.58522E-03   -0.30322E-04 17944   0.161E-01    0.284E+00
DAV:  13    -0.135384188844E+03    0.12371E-02   -0.15626E-04 28208   0.983E-02    0.140E+00
DAV:  14    -0.135383289024E+03    0.89982E-03   -0.36937E-04 30048   0.963E-02    0.107E-01
DAV:  15    -0.135383330738E+03   -0.41714E-04   -0.75969E-05 19056   0.103E-01    0.167E-01
DAV:  16    -0.135383510092E+03   -0.17935E-03   -0.70800E-05 19676   0.120E-01    0.575E-01
DAV:  17    -0.135383354474E+03    0.15562E-03   -0.35967E-05 22648   0.707E-02    0.335E-01
DAV:  18    -0.135383182713E+03    0.17176E-03   -0.30604E-05 17872   0.257E-02    0.200E-02
DAV:  19    -0.135383192626E+03   -0.99135E-05   -0.41708E-06 11904   0.411E-02    0.284E-02
DAV:  20    -0.135383121390E+03    0.71236E-04   -0.85118E-06 14112   0.218E-02    0.104E-01
DAV:  21    -0.135383131099E+03   -0.97092E-05   -0.27916E-06 11112   0.141E-02    0.844E-02
DAV:  22    -0.135383134195E+03   -0.30963E-05   -0.86460E-07 10708   0.686E-03
   1 F= -.13538313E+03 E0= -.13537485E+03  d E =-.165726E-01

GaCu5, as DFT relaxed it:
P-62m; a 4.406, b 4.406, c 4.185, α 90.0, β 90.0, γ 120.0
Ga 1b 0.000 0.000 0.500
Cu 3f 0.665 0.000 0.000
Cu 2d 0.667 0.333 0.500
Ga has 12 neighbours at 2.54–2.56 Å; Cu has 12 neighbours at 2.54–2.56 Å.

The relaxation of GaCu5 on the coarser k-mesh, printed by the script:
step  energy/eV  volume/Å³  force/(eV/Å)  pressure/GPa  cycles
   1  -64.20687     71.645         0.019        -2.972      19
   2  -64.22171     70.193        0.0035         0.219      12
   3  -64.22157     70.278        0.0007         0.296      11
   4  -64.22084     70.471        0.0025        -0.485      12
   5  -64.22148     70.351        0.0007        -0.165      13

VASP's OSZICAR for GaCu5, on the final 8×9×9 k-mesh:
       N       E                     dE             d eps       ncg     rms          rms(c)
DAV:   1    -0.650239190733E+02   -0.65024E+02   -0.49373E+00  7952   0.370E+01    0.108E+01
DAV:   2    -0.644960439373E+02    0.52788E+00   -0.55921E+00  6848   0.529E+01    0.663E+00
DAV:   3    -0.642236419834E+02    0.27240E+00   -0.15088E+00  7680   0.352E+01    0.333E+00
DAV:   4    -0.641934898571E+02    0.30152E-01   -0.21721E-01  7568   0.997E+00    0.248E+00
DAV:   5    -0.641974511836E+02   -0.39613E-02   -0.35014E-02  6368   0.190E+00    0.249E+00
DAV:   6    -0.642061883971E+02   -0.87372E-02   -0.78025E-03  8176   0.265E+00    0.296E+00
DAV:   7    -0.641987918752E+02    0.73965E-02   -0.11064E-01  6608   0.606E+00    0.786E+00
DAV:   8    -0.642394856315E+02   -0.40694E-01   -0.32031E-01  7200   0.660E+00    0.222E+01
DAV:   9    -0.641927252617E+02    0.46760E-01   -0.98828E-01  6960   0.130E+01    0.803E+00
DAV:  10    -0.641953034723E+02   -0.25782E-02   -0.87484E-02  6736   0.433E+00    0.171E+00
DAV:  11    -0.641951477138E+02    0.15576E-03   -0.61288E-03  7584   0.103E+00    0.139E+00
DAV:  12    -0.641950070831E+02    0.14063E-03   -0.30021E-04  7088   0.198E-01    0.121E+00
DAV:  13    -0.641949075890E+02    0.99494E-04   -0.99362E-04  7200   0.375E-01    0.280E-01
DAV:  14    -0.641949084404E+02   -0.85139E-06   -0.62345E-05  7504   0.672E-02    0.178E-01
DAV:  15    -0.641949066008E+02    0.18396E-05   -0.23315E-05  7600   0.540E-02    0.393E-02
DAV:  16    -0.641949085584E+02   -0.19576E-05   -0.13073E-06  3920   0.114E-02    0.131E-02
DAV:  17    -0.641949086495E+02   -0.91053E-07   -0.38226E-07  3392   0.537E-03
   1 F= -.64194909E+02 E0= -.64189615E+02  d E =-.105867E-01
